# Thermoelectric transport: Ag4B2OF8, polymorph S2

The nominal charges in Ag4B2OF8 are Ag +1, B +3, O -2 and F -1.

Seebeck coefficient from the bands alone at 300 K, by net doping, for S2 with a gap of 4.55 eV, in μV/K (VASP, r²SCAN without spin–orbit coupling; BoltzTraP2; ± is the largest change with a tenth of the k-points left out)
| State | Carriers | 10¹⁸ per cm³ | 10¹⁹ | 10²⁰ | 10¹⁹, with the rate following the density of states |
| --- | --- | --- | --- | --- | --- |
| S2 | holes | +668 | +469 ± 2 | +271 | +451 |
| S2 | electrons | −451 | −257 ± 1 | −93 | −208 |

No power factor or zT
Neither is given for holes and electrons, since their scattering wasn't calculated.
